# Phonons of F1-1 in DFT: TbNd2Zr3

Calculated with VASP (r²SCAN+rVV10) and phonopy.

## The displacements

| Run | Atom | Displacement (Å) | Energy above the undisplaced cell (meV) | Restoring force over displacement (eV/Å²) | Electronic steps |
| --- | --- | --- | --- | --- | --- |
| 1 | Zr 1 | 0.0000 0.0145 0.0137 | 1.24 | 6.513 | 23 |
| 2 | Zr 1 | 0.0200 0.0000 0.0000 | 1.66 | 6.490 | 28 |
| 3 | Zr 5 | 0.0000 0.0145 0.0137 | 1.71 | 6.460 | 37 |
| 4 | Zr 5 | 0.0200 0.0000 0.0000 | 1.68 | 6.564 | 27 |
| 5 | Zr 7 | 0.0000 0.0145 0.0137 | 1.72 | 7.232 | 28 |
| 6 | Zr 7 | 0.0200 0.0000 0.0000 | 1.78 | 6.013 | 35 |
| 7 | Nd 25 | 0.0000 0.0145 0.0137 | 0.76 | 1.983 | 27 |
| 8 | Nd 25 | 0.0200 0.0000 0.0000 | 0.67 | 2.450 | 28 |
| 9 | Nd 27 | 0.0000 0.0145 0.0137 | −0.39 | 2.035 | 21 |
| 10 | Nd 27 | 0.0200 0.0000 0.0000 | 1.57 | 2.555 | 25 |
| 11 | Tb 41 | 0.0000 0.0145 0.0137 | 0.65 | 3.709 | 30 |
| 12 | Tb 41 | 0.0200 0.0000 0.0000 | 0.83 | 4.557 | 27 |
| 13 | Zr 1 | 0.0000 −0.0145 −0.0137 | 1.41 | 6.801 | 22 |
| 14 | Zr 1 | −0.0200 0.0000 0.0000 | 0.96 | 6.476 | 27 |
| 15 | Zr 5 | 0.0000 −0.0145 −0.0137 | 0.90 | 6.604 | 22 |
| 16 | Zr 5 | −0.0200 0.0000 0.0000 | 0.98 | 6.592 | 30 |
| 17 | Zr 7 | 0.0000 −0.0145 −0.0137 | 1.27 | 7.582 | 22 |
| 18 | Zr 7 | −0.0200 0.0000 0.0000 | 0.50 | 5.420 | 27 |
| 19 | Nd 25 | 0.0000 −0.0145 −0.0137 | 0.05 | 2.022 | 28 |
| 20 | Nd 25 | −0.0200 0.0000 0.0000 | 0.32 | 2.453 | 26 |
| 21 | Nd 27 | 0.0000 −0.0145 −0.0137 | 1.20 | 2.035 | 21 |
| 22 | Nd 27 | −0.0200 0.0000 0.0000 | −0.54 | 2.581 | 25 |
| 23 | Tb 41 | 0.0000 −0.0145 −0.0137 | 0.83 | 3.679 | 28 |
| 24 | Tb 41 | −0.0200 0.0000 0.0000 | 1.02 | 4.648 | 26 |

## The run that the report quotes

```
DAV:  24    -0.129752070425E+04   -0.28552E-04   -0.14340E-04  6200   0.228E-02    0.266E-02
DAV:  25    -0.129752070717E+04   -0.29199E-05   -0.19109E-05  4792   0.772E-03    0.204E-02
DAV:  26    -0.129752072398E+04   -0.16806E-04   -0.27802E-05  5208   0.127E-02    0.195E-02
DAV:  27    -0.129752071216E+04    0.11819E-04   -0.17179E-05  4208   0.855E-03    0.138E-02
DAV:  28    -0.129752070844E+04    0.37218E-05   -0.61203E-06  4056   0.593E-03    0.803E-03
DAV:  29    -0.129752070588E+04    0.25592E-05   -0.18441E-06  3224   0.384E-03    0.504E-03
DAV:  30    -0.129752070518E+04    0.69213E-06   -0.99374E-07  2896   0.266E-03
   1 F= -.12975207E+04 E0= -.12973960E+04  d E =-.249377E+00
```

```
  FREE ENERGIE OF THE ION-ELECTRON SYSTEM (eV)
  ---------------------------------------------------
  free  energy   TOTEN  =     -1297.52070518 eV

  energy  without entropy=    -1297.27132800  energy(sigma->0) =    -1297.39601659
 POSITION                                       TOTAL-FORCE (eV/Angst)
 -----------------------------------------------------------------------------------
     11.26639      2.32415      3.89598        -0.021676      0.004708     -0.000000
     11.26639     -3.17933      3.89598        -0.022455      0.006274      0.000000
     12.87798     -2.32415      6.49329         0.025690     -0.006492      0.002013
     12.87798      3.17933      6.49329         0.025690     -0.006492     -0.002013
     16.00296     -0.41984      9.09061         0.114857     -0.026488     -0.000000
     16.02296     -0.41984      3.89598        -0.015736     -0.021728     -0.000000
      9.63696     -0.44531      9.09061        -0.024703     -0.011710     -0.000000
      9.63696     -0.44531      3.89598        -0.022350     -0.010846     -0.000000
      8.12142      0.41984      1.29866         0.017287      0.020683      0.000062
      8.12142      0.41984      6.49329         0.017287      0.020683     -0.000062
     14.50741      0.44531      1.29866         0.009338      0.016701      0.015418
     14.50741      0.44531      6.49329         0.009338      0.016701     -0.015418
     11.26639      0.42759      1.29866        -0.020422     -0.005623      0.001695
     11.26639      0.42759      6.49329        -0.020422     -0.005623     -0.001695
     12.87798     -0.42759      9.09061        -0.015458      0.013379      0.000000
     12.87798     -0.42759      3.89598         0.018139      0.006464     -0.000000
     16.02296     -2.33190      6.49329        -0.019703      0.017629     -0.006207
     16.02296      3.17158      6.49329        -0.019703      0.017629      0.006207
      9.63696     -2.30643      6.49329        -0.021883      0.011737      0.000278
      9.63696      3.19705      6.49329        -0.021883      0.011737     -0.000278
      8.12142      2.33190      3.89598         0.016100     -0.019914      0.000000
      8.12142     -3.17158      3.89598         0.016077     -0.021120     -0.000000
     14.50741      2.30643      3.89598         0.011796     -0.028859      0.000000
     14.50741     -3.19705      3.89598         0.012075     -0.006878     -0.000000
     22.87906     -0.01039      6.49329         0.003854     -0.017105      0.000754
     22.87906     -0.01039      1.29866         0.003854     -0.017105     -0.000754
     20.45495     -2.74147      6.49329        -0.049232      0.044257     -0.002150
     20.45495      2.76201      6.49329        -0.049232      0.044257      0.002150
      1.26531     -2.76212      6.49329        -0.004187     -0.018054      0.000041
      1.26531      2.74135      6.49329        -0.004187     -0.018054     -0.000041
      3.68943      2.74147      3.89598         0.047396     -0.046106      0.000000
      3.68943     -2.76201      3.89598         0.047775     -0.045874      0.000000
     22.87906      2.76212      3.89598         0.004082      0.018352      0.000000
     22.87906     -2.74135      3.89598         0.003528      0.017562      0.000000
     20.45495     -0.01027      9.09061        -0.042875     -0.045783      0.000000
     20.45495     -0.01027      3.89598        -0.047667     -0.047495     -0.000000
      1.26531      0.01039      3.89598        -0.004067      0.017880     -0.000000
      1.26531      0.01039      9.09061        -0.003905      0.017265     -0.000000
      3.68943      0.01027      1.29866         0.047776      0.046222      0.000101
      3.68943      0.01027      6.49329         0.047776      0.046222     -0.000101
     17.95289      0.14504      1.29866        -0.003450      0.002561     -0.016382
     17.95289      0.14504      6.49329        -0.003450      0.002561      0.016382
      6.19149     -2.60670      6.49329        -0.009167      0.004700     -0.000027
      6.19149      2.89678      6.49329        -0.009167      0.004700      0.000027
     17.95289      2.60670      3.89598        -0.005568      0.018364     -0.000000
     17.95289     -2.89678      3.89598         0.002043     -0.011485      0.000000
      6.19149     -0.14504      9.09061        -0.009724     -0.005394     -0.000000
      6.19149     -0.14504      3.89598        -0.009483     -0.004999     -0.000000
 -----------------------------------------------------------------------------------
    total drift:                                0.002038      0.000136     -0.000000
```

## Frequencies at the wave vectors that the supercell holds, in THz

(0.500, 0.500, 0.000): 0.48 0.48 0.48 0.48 0.95 0.95 0.95 0.95 1.27 1.27 1.27 1.27 1.42 1.42 1.42 1.42 1.76 1.76 1.76 1.76 2.04 2.04 2.04 2.04 2.34 2.34 2.34 2.34 2.50 2.50 2.50 2.50 2.68 2.68 2.68 2.68 3.02 3.02 3.02 3.02 3.26 3.26 3.26 3.26 3.67 3.67 3.67 3.67 4.00 4.00 4.00 4.00 4.17 4.17 4.17 4.17 4.37 4.37 4.37 4.37 5.07 5.07 5.07 5.07 5.43 5.43 5.43 5.43 5.78 5.78 5.78 5.78
